# Excerpts of the DFT runs: CsAlSnAs2

Calculated with VASP (r²SCAN+rVV10).

The nominal charges in CsAlSnAs2 are Cs +1, Al +3, Sn +2 and As -3.

VASP, the last line of OSZICAR for every state that had DFT:
polymorph F1, state F1-1, 20 atoms: 1 F= -.35437670E+03 E0= -.35437670E+03  d E =-.278045E-12
    E0 / atoms = -354.37670 / 20 = -17.71884 eV
polymorph F1, state F1-3, 40 atoms: 1 F= -.70863308E+03 E0= -.70863308E+03  d E =-.926351E-35
    E0 / atoms = -708.63308 / 40 = -17.71583 eV
polymorph F2, state F2-1, 20 atoms: 1 F= -.35427334E+03 E0= -.35427334E+03  d E =-.231887E-29
    E0 / atoms = -354.27334 / 20 = -17.71367 eV
polymorph F3, state F3-1, 20 atoms: 1 F= -.35425397E+03 E0= -.35425397E+03  d E =-.616725E-21
    E0 / atoms = -354.25397 / 20 = -17.71270 eV
polymorph F1, state F1-13, 40 atoms: 1 F= -.70849319E+03 E0= -.70849319E+03  d E =-.193671E-34
    E0 / atoms = -708.49319 / 40 = -17.71233 eV
polymorph F2, state F2-5, 40 atoms: 1 F= -.70847074E+03 E0= -.70847074E+03  d E =-.814890E-19
    E0 / atoms = -708.47074 / 40 = -17.71177 eV
polymorph S49, state S49, 20 atoms: 1 F= -.35420833E+03 E0= -.35420833E+03  d E =-.123647E-12
    E0 / atoms = -354.20833 / 20 = -17.71042 eV
polymorph S53, state S53, 40 atoms: 1 F= -.70839260E+03 E0= -.70839260E+03  d E =-.154050E-24
    E0 / atoms = -708.39260 / 40 = -17.70981 eV
polymorph F3, state F3-2, 40 atoms: 1 F= -.70836562E+03 E0= -.70836562E+03  d E =-.553807E-17
    E0 / atoms = -708.36562 / 40 = -17.70914 eV
polymorph F2, state F2-18, 40 atoms: 1 F= -.70836513E+03 E0= -.70836513E+03  d E =-.121919E-22
    E0 / atoms = -708.36513 / 40 = -17.70913 eV
polymorph F3, state F3-4, 40 atoms: 1 F= -.70832227E+03 E0= -.70832227E+03  d E =-.310201E-30
    E0 / atoms = -708.32227 / 40 = -17.70806 eV
polymorph S168, state S168, 10 atoms: 1 F= -.17707824E+03 E0= -.17707824E+03  d E =-.276742E-25
    E0 / atoms = -177.07824 / 10 = -17.70782 eV
polymorph S57, state S57, 60 atoms: 1 F= -.10624328E+04 E0= -.10624328E+04  d E =-.509422E-12
    E0 / atoms = -1062.43280 / 60 = -17.70721 eV
polymorph S58, state S58, 60 atoms: 1 F= -.10623997E+04 E0= -.10623997E+04  d E =-.257553E-12
    E0 / atoms = -1062.39970 / 60 = -17.70666 eV
polymorph F1, state F1-39, 40 atoms: 1 F= -.70824645E+03 E0= -.70824645E+03  d E =-.219657E-19
    E0 / atoms = -708.24645 / 40 = -17.70616 eV
polymorph F2, state F2-38, 40 atoms: 1 F= -.70822762E+03 E0= -.70822762E+03  d E =-.721157E-16
    E0 / atoms = -708.22762 / 40 = -17.70569 eV
polymorph S63, state S63, 20 atoms: 1 F= -.35410857E+03 E0= -.35410857E+03  d E =-.104971E-19
    E0 / atoms = -354.10857 / 20 = -17.70543 eV
polymorph S306, state S306, 10 atoms: 1 F= -.17703453E+03 E0= -.17703453E+03  d E =-.137547E-16
    E0 / atoms = -177.03453 / 10 = -17.70345 eV
polymorph F3, state F3-18, 40 atoms: 1 F= -.70807583E+03 E0= -.70807583E+03  d E =-.810024E-33
    E0 / atoms = -708.07583 / 40 = -17.70190 eV
polymorph S506, state S506, 20 atoms: 1 F= -.35392447E+03 E0= -.35392447E+03  d E =-.107983E-10
    E0 / atoms = -353.92447 / 20 = -17.69622 eV
polymorph S251, state S251, 20 atoms: 1 F= -.35385037E+03 E0= -.35385037E+03  d E =-.831101E-25
    E0 / atoms = -353.85037 / 20 = -17.69252 eV
polymorph F1, state F1-SQS, 40 atoms: 1 F= -.70697811E+03 E0= -.70697811E+03  d E =-.153429E-32
    E0 / atoms = -706.97811 / 40 = -17.67445 eV
The same for the competing phases that are in no reaction up to 1200 K:
Cs4Sn23, 54 atoms: 1 F= -.13393899E+04 E0= -.13393160E+04  d E =-.147708E+00
    E0 / atoms = -1339.31600 / 54 = -24.80215 eV
Al2As3Cs3, 16 atoms: 1 F= -.28206901E+03 E0= -.28206901E+03  d E =-.772805E-19
    E0 / atoms = -282.06901 / 16 = -17.62931 eV
As2 (a lone molecule), 2 atoms: 1 F= -.26356302E+02 E0= -.26356302E+02  d E =-.197648E-32
    E0 / atoms = -26.35630 / 2 = -13.17815 eV

VASP's OSZICAR for state F1-1:
       N       E                     dE             d eps       ncg     rms          rms(c)
DAV:   1    -0.354379202964E+03   -0.35438E+03   -0.68980E+00  8752   0.164E+01    0.531E+00
DAV:   2    -0.354366201499E+03    0.13001E-01   -0.40047E-01 10112   0.711E+00    0.347E+00
DAV:   3    -0.354379661919E+03   -0.13460E-01   -0.19721E-01  9656   0.331E+00    0.878E-01
DAV:   4    -0.354376053835E+03    0.36081E-02   -0.42486E-02 10168   0.179E+00    0.791E-01
DAV:   5    -0.354376673937E+03   -0.62010E-03   -0.56970E-03 11168   0.638E-01    0.546E-01
DAV:   6    -0.354376845515E+03   -0.17158E-03   -0.11498E-03  9672   0.347E-01    0.127E-01
DAV:   7    -0.354376715012E+03    0.13050E-03   -0.33121E-04  9488   0.253E-01    0.382E-02
DAV:   8    -0.354376716647E+03   -0.16353E-05   -0.90710E-05  7536   0.676E-02    0.198E-02
DAV:   9    -0.354376705603E+03    0.11044E-04   -0.62694E-06  4256   0.341E-02    0.822E-03
DAV:  10    -0.354376704373E+03    0.12300E-05   -0.33191E-06  4120   0.389E-02
   1 F= -.35437670E+03 E0= -.35437670E+03  d E =-.278045E-12

VASP's OUTCAR for state F1-1, positions and forces, with the atoms in the order Al Al Al Al As As As As As As As As Sn Sn Sn Sn Cs Cs Cs Cs:
 POSITION                                       TOTAL-FORCE (eV/Angst)
 -----------------------------------------------------------------------------------
     -7.20060      0.00000    -13.45306        -0.004255     -0.000000     -0.008418
     -2.64459     -2.03290     -7.06632         0.005048      0.000000      0.017910
    -10.52520      2.03290     -8.44059        -0.005048     -0.000000     -0.017910
     -5.96920     -0.00000     -2.05386         0.004255      0.000000      0.008418
    -10.87217      2.03290    -12.92553        -0.029718      0.000000      0.002329
     -6.03025      2.03290    -14.22644         0.007047     -0.000000     -0.015064
     -9.82752     -0.00000     -7.17867         0.018464      0.000000      0.020712
     -5.72443     -0.00000     -4.49724        -0.012234     -0.000000     -0.007605
     -7.13954     -2.03290     -1.28048        -0.007047      0.000000      0.015064
     -7.44536      0.00000    -11.00967         0.012234      0.000000      0.007605
     -3.34228     -0.00000     -8.32825        -0.018464     -0.000000     -0.020712
     -2.29763     -2.03290     -2.58138         0.029718     -0.000000     -0.002329
     -3.42777     -0.00000     -1.24612         0.000565      0.000000      0.023179
     -9.74202      0.00000    -14.26080        -0.000565     -0.000000     -0.023179
     -3.98455     -2.03290     -4.66527         0.011986     -0.000000     -0.001867
     -9.18524      2.03290    -10.84164        -0.011986      0.000000      0.001867
     -0.00000     -2.03290     -0.00000         0.000000      0.000000     -0.000000
     -9.23718      2.03290     -4.25253        -0.006845     -0.000000     -0.006189
     -3.93261     -2.03290    -11.25438         0.006845      0.000000      0.006189
     -6.58490      2.03290     -7.75346         0.000000      0.000000     -0.000000
 -----------------------------------------------------------------------------------
    total drift:                                0.000000     -0.000000      0.000000
